# Phonons of SiSe2 in DFT: TiSi3PbSe9

Calculated with VASP (r²SCAN+rVV10) and phonopy.

## The displacements

| Run | Atom | Displacement (Å) | Energy above the undisplaced cell (meV) | Restoring force over displacement (eV/Å²) | Electronic steps |
| --- | --- | --- | --- | --- | --- |
| 1 | Si 1 | −0.0088 −0.0145 −0.0106 | 2.92 | 15.805 | 10 |
| 2 | Si 1 | −0.0088 0.0145 −0.0106 | 3.66 | 18.187 | 10 |
| 3 | Si 1 | 0.0047 0.0000 −0.0194 | 2.51 | 13.981 | 10 |
| 4 | Se 17 | −0.0088 −0.0145 −0.0106 | 1.50 | 10.599 | 10 |
| 5 | Se 17 | −0.0088 0.0145 −0.0106 | 1.76 | 9.725 | 10 |
| 6 | Se 17 | 0.0047 0.0000 −0.0194 | 0.86 | 3.618 | 10 |
| 7 | Se 33 | −0.0088 −0.0145 −0.0106 | 1.99 | 7.928 | 10 |
| 8 | Se 33 | −0.0088 0.0145 −0.0106 | 1.13 | 12.182 | 10 |
| 9 | Se 33 | 0.0047 0.0000 −0.0194 | 2.57 | 12.332 | 10 |
| 10 | Si 1 | 0.0088 0.0145 0.0106 | 3.43 | 15.935 | 10 |
| 11 | Si 1 | 0.0088 −0.0145 0.0106 | 3.59 | 18.090 | 10 |
| 12 | Si 1 | −0.0047 0.0000 0.0194 | 3.23 | 14.726 | 10 |
| 13 | Se 17 | 0.0088 0.0145 0.0106 | 2.68 | 10.345 | 10 |
| 14 | Se 17 | 0.0088 −0.0145 0.0106 | 2.12 | 9.672 | 10 |
| 15 | Se 17 | −0.0047 0.0000 0.0194 | 0.58 | 3.603 | 10 |
| 16 | Se 33 | 0.0088 0.0145 0.0106 | 1.18 | 7.920 | 10 |
| 17 | Se 33 | 0.0088 −0.0145 0.0106 | 3.69 | 11.910 | 10 |
| 18 | Se 33 | −0.0047 0.0000 0.0194 | 2.22 | 11.643 | 10 |

## The run that the report quotes

```
DAV:   4    -0.616051146567E+03    0.14393E-01   -0.14690E-01   368   0.739E-01    0.395E-01
DAV:   5    -0.616049549110E+03    0.15975E-02   -0.11955E-02   400   0.246E-01    0.847E-02
DAV:   6    -0.616049686841E+03   -0.13773E-03   -0.10037E-03   416   0.619E-02    0.626E-02
DAV:   7    -0.616049657015E+03    0.29827E-04   -0.50212E-05   416   0.156E-02    0.384E-02
DAV:   8    -0.616049655290E+03    0.17241E-05   -0.16920E-05   432   0.758E-03    0.187E-02
DAV:   9    -0.616049653206E+03    0.20845E-05   -0.68884E-06   368   0.490E-03    0.544E-03
DAV:  10    -0.616049654154E+03   -0.94763E-06   -0.12002E-06   232   0.228E-03
   1 F= -.61604965E+03 E0= -.61604965E+03  d E =-.275425E-20
```

```
  FREE ENERGIE OF THE ION-ELECTRON SYSTEM (eV)
  ---------------------------------------------------
  free  energy   TOTEN  =      -616.04965415 eV

  energy  without entropy=     -616.04965415  energy(sigma->0) =     -616.04965415
 POSITION                                       TOTAL-FORCE (eV/Angst)
 -----------------------------------------------------------------------------------
     -2.22420     -5.24659    -14.27304         0.038597     -0.005490     -0.309887
     -3.66727     -5.24659     -8.31021         0.003712     -0.005496     -0.006297
     -3.66727      3.01668     -8.31021         0.005436     -0.009213     -0.016916
     -2.21949      3.01668    -14.29248         0.008304     -0.010752     -0.015510
     -2.74104      7.14831    -18.71221        -0.006681     -0.005215      0.014721
     -4.18882      7.14831    -12.72994        -0.006659     -0.015419      0.009914
     -4.18882     -1.11495    -12.72994        -0.003746     -0.007559      0.010629
     -2.74104     -1.11495    -18.71221        -0.008092     -0.012431      0.014383
     -4.91271      5.24659     -9.73881        -0.005284      0.008686      0.018621
     -3.46493      5.24659    -15.72108        -0.004280      0.010916      0.014804
     -3.46493     -3.01668    -15.72108         0.011990     -0.003716      0.024536
     -4.91271     -3.01668     -9.73881        -0.007559      0.011988      0.015368
     -4.39116     -7.14831     -5.31908         0.000252      0.020453      0.007838
     -2.94338     -7.14831    -11.30134        -0.013965     -0.029522      0.004670
     -2.94338      1.11495    -11.30134         0.005027      0.007852     -0.013266
     -4.39116      1.11495     -5.31908         0.005585      0.010989     -0.013124
     -1.33297     -3.23268    -14.92701        -0.072411     -0.064786      0.030974
     -2.78074     -3.23268     -8.94475        -0.038381     -0.015293     -0.004278
     -2.78074      5.03058     -8.94475        -0.040120     -0.013971     -0.003294
     -1.33297      5.03058    -14.92701        -0.041630     -0.013944     -0.002168
     -3.62757      0.89895    -18.07767         0.041902     -0.014360      0.002418
     -5.07535      0.89895    -12.09541         0.040057     -0.014258      0.003109
     -0.06147      0.89895     -6.06203         0.044455     -0.006259      0.004125
      1.38631      0.89895    -12.04429         0.039444     -0.016924     -0.000289
     -5.79924      3.23268     -9.10427         0.039936      0.014112      0.002648
     -4.35146      3.23268    -15.08654         0.039061      0.014526      0.003341
     -4.35146     -5.03058    -15.08654         0.045386      0.012770      0.024699
     -5.79924     -5.03058     -9.10427         0.040892      0.013370      0.001985
     -3.50463     -0.89895     -5.95361        -0.041073      0.014100     -0.001832
     -2.05685     -0.89895    -11.93588        -0.040305      0.015286     -0.003303
     -7.07073     -0.89895    -17.96926        -0.037914      0.022055     -0.001088
     -8.51851     -0.89895    -11.98699        -0.039066      0.014976     -0.003198
     -6.19504      1.12554    -21.05217        -0.075062      0.103968      0.027736
     -7.64282      1.12554    -15.06990        -0.041982      0.058375     -0.013015
     -2.62894      1.12554     -9.03653        -0.045094      0.058493     -0.004208
     -1.18116      1.12554    -15.01879        -0.045275      0.058494     -0.003878
     -5.22715      5.25717    -12.00363         0.046209      0.061280      0.002254
     -3.77937      5.25717    -17.98589         0.044448      0.057145      0.005322
     -3.77937     -3.00609    -17.98589         0.043966      0.059496      0.001862
     -5.22715     -3.00609    -12.00363         0.044834      0.056572      0.005186
     -0.93716     -1.12554     -2.97912         0.044818     -0.059111      0.003517
      0.51062     -1.12554     -8.96138         0.044141     -0.057857      0.005120
     -4.50326     -1.12554    -14.99476         0.041155     -0.054768      0.005323
     -5.95104     -1.12554     -9.01249         0.044991     -0.059207      0.003520
     -1.90505     -5.25717    -12.02766        -0.015088     -0.035564      0.163185
     -3.35283     -5.25717     -6.04539        -0.045147     -0.058125     -0.008704
     -3.35283      3.00609     -6.04539        -0.044787     -0.058863     -0.003403
     -1.90505      3.00609    -12.02766        -0.044995     -0.057801     -0.004150
 -----------------------------------------------------------------------------------
    total drift:                               -0.000052     -0.000011     -0.000004
```

## Frequencies at the wave vectors that the supercell holds, in THz

(0.000, 0.500, 0.500): 0.98 0.98 1.35 1.35 1.60 1.60 2.18 2.18 2.42 2.42 2.86 2.86 3.66 3.66 3.75 3.75 4.38 4.38 5.33 5.33 6.30 6.30 7.13 7.13 10.47 10.47 11.19 11.19 12.38 12.38 13.11 13.11 13.83 13.83 14.78 14.78

(0.500, 0.000, 0.500): 1.28 1.28 1.62 1.62 1.67 1.67 2.29 2.29 2.79 2.79 3.14 3.14 3.17 3.17 4.17 4.17 4.25 4.25 4.76 4.76 6.30 6.30 7.11 7.11 10.55 10.55 11.26 11.26 12.42 12.42 13.06 13.06 14.39 14.39 14.58 14.58

(0.500, 0.500, 0.000): 1.38 1.38 1.58 1.58 2.12 2.12 2.22 2.22 2.31 2.31 3.00 3.00 3.39 3.39 4.03 4.03 4.31 4.31 4.76 4.76 6.34 6.34 7.13 7.13 10.55 10.55 11.24 11.24 12.36 12.36 13.50 13.50 13.96 13.96 14.95 14.95

Further known sources of error: the mesh of k-points or wave vectors.
